# The study of a defect in HSE06 for MgZn2OF4: Mg5Zn4O2F14

Its self-consistent runs, the preliminary ones and those for corrections included. Energies and band edges depend on the cutoff and k-points, and different programs and functionals share no zero. A gap that is reported also takes in k-points off these meshes
| Program | Functional | Cutoff (eV) | Cell | Å³/atom | k-points | Energy (eV) | Band edges on its mesh (eV) | Pressure (GPa) | Largest force (eV/Å) |
| --- | --- | --- | --- | --- | --- | --- | --- | --- | --- |
| Our DFT code | r2scan+rvv10 | 500 | Mg2Zn4O2F8 | 11.099 | 18 | −24778.53019 | 5.3519 7.8957 | 0.044 | 0.0909 |
| Our DFT code | r2scan+rvv10 | 500 | Mg2Zn4O2F8 | 11.107 | 18 | −24778.53264 | 5.3713 7.9235 | 0.006 | 0.0035 |
| Our DFT code | r2scan+rvv10 | 500 | Mg2Zn4O2F8 | 11.107 | 55 | −24778.53261 | 5.3712 7.9235 | 0.006 | 0.0034 |
| Our DFT code | r2scan (the frozen core as stored) | 500 | Mg2Zn4O2F8 | 11.107 | 18 | −24787.11964 | 5.3779 7.9849 | 1.237 | 0.0100 |
| Our DFT code | r2scan (the frozen core as stored) | 500 | Mg2Zn4O2F8 | 11.107 | 55 | −24787.11961 | 5.3779 7.9849 | 1.238 | 0.0100 |
| Our DFT code | r2scan (the frozen core as stored) | 500 | Mg2Zn4O2F8 | 11.107 | 55 | −24787.11961 | 5.3779 7.9849 |  |  |
| Our DFT code | hse06 (the frozen core as stored) | 500 | Mg2Zn4O2F8 | 11.107 | 22 | −24738.22826 | 4.4034 8.4005 |  |  |
| Our DFT code | r2scan (the frozen core as stored) | 500 | Mg2Zn4O2F8 | 11.107 | 30 | −24787.11963 | 5.3779 7.9849 | 1.238 | 0.0100 |
| VASP | r2scan | 420 | Mg2Zn4O2F8 | 11.107 | 30 | −125.66817 |  | −3.982 | 0.1260 |
| VASP | r2scan+rvv10 | 420 | Mg2Zn4O2F8 | 11.107 | 30 | −121.68622 |  | −5.199 | 0.1234 |
| Our DFT code | r2scan | 500 | Mg2Zn4O2F8 | 11.107 | 18 | −24787.11583 | 5.3833 7.9867 | 1.259 | 0.0105 |
| Our DFT code | r2scan | 500 | Mg2Zn4O2F8 | 11.107 | 55 | −24787.11580 | 5.3833 7.9866 | 1.259 | 0.0106 |
| Our DFT code | r2scan | 500 | Mg2Zn4O2F8 | 11.107 | 18 | −24787.11583 | 5.3833 7.9867 |  |  |
| Our DFT code | r2scan | 500 | Mg2Zn4O2F8 | 11.107 | 24 | −24787.11577 | 5.3834 7.9867 |  |  |

Its other runs
| Program | Run | Functional | Cutoff or basis | Atoms | k-mesh | Charge | Energy (eV) | Levels round the gap (eV) |
| --- | --- | --- | --- | --- | --- | --- | --- | --- |
| VASP | supercell | pbesol | 420 eV | 128 | one point |  | −612.52690 | 0.247 0.418 3.189 4.141 |
| VASP | supercell | pbesol | 420 eV | 128 | one point | -1 | −612.01421 | 0.356 0.501 3.274 4.178 |
| VASP | supercell | pbesol | 420 eV | 128 | one point | -1 | −612.38703 | 0.301 0.458 3.199 4.126 |
| VASP | supercell | pbesol | 420 eV | 128 | one point | +1 | −612.85503 | −0.120 −0.100 0.029 3.086 |
| VASP | supercell | pbesol | 420 eV | 128 | one point | +1 | −612.85653 | −0.120 −0.098 0.029 3.085 |
| VASP | supercell | pbesol | 420 eV | 128 | one point | +1 | −612.83887 | −0.113 −0.088 0.036 3.087 |
| VASP | supercell | pbesol | 420 eV | 128 | one point |  | −612.75134 | 0.036 0.173 3.130 4.058; 0.074 0.114 0.268 3.148 |
| VASP | supercell | pbesol | 420 eV | 128 | one point |  | −612.75225 | 0.040 0.175 3.129 4.057; 0.077 0.120 0.270 3.146 |
| VASP | supercell | r2scan+rvv10 | 420 eV | 128 | one point |  | −973.56612 | −0.004 0.189 3.448 4.417 |
| VASP | supercell | r2scan+rvv10 | 420 eV | 128 | one point | -1 | −966.65113 | 0.053 0.231 3.450 4.394 |
| VASP | supercell | r2scan+rvv10 | 420 eV | 128 | one point |  | −966.79805 | −0.247 −0.094 3.383 4.329; −0.171 −0.124 0.066 3.406 |
| VASP | supercell distorted for a carrier | pbesol | 420 eV | 128 | one point | -1 | −611.54369 | 1.093 1.782 3.291 4.207 |
| VASP | supercell distorted for a carrier | pbesol | 420 eV | 128 | one point | -1 | −611.57055 | 1.093 1.755 3.291 4.209 |
| VASP | supercell distorted for a carrier | pbesol | 420 eV | 128 | one point | -1 | −611.60253 | 1.068 1.724 3.293 4.211 |
| VASP | supercell distorted for a carrier | pbesol | 420 eV | 128 | one point | -1 | −610.73586 | 0.613 1.563 3.161 4.088 |
| VASP | supercell distorted for a carrier | r2scan+rvv10 | 420 eV | 128 | one point | -1 | −965.77732 | 0.993 1.595 3.570 4.505 |
| VASP | supercell | pbesol | 420 eV | 128 | one point | -1 | −612.38689 | 0.316 0.471 3.204 4.132 |
| VASP | supercell | hse06 | 420 eV | 128 | one point | -1 | −730.76100 | −0.906 −0.718 3.903 4.871 |
| VASP | supercell | hse06 | 420 eV | 128 | one point |  | −730.72860 | −0.993 −0.775 3.899 4.891 |
| VASP | supercell | hse06 | 420 eV | 128 | one point |  | −730.55095 | −1.086 −0.887 3.875 4.850; −1.085 −0.879 0.592 3.892 |
